# Phonons of Cu in DFT: Na3LiGa2Cu3Ag3I12

Calculated with VASP (r²SCAN+rVV10) and phonopy.

## The displacements

| Run | Atom | Displacement (Å) | Energy above the undisplaced cell (meV) | Restoring force over displacement (eV/Å²) | Electronic steps |
| --- | --- | --- | --- | --- | --- |
| 1 | Cu 1 | 0.0000 0.0141 0.0141 | 1.58 | 7.936 | 13 |
| 2 | Cu 1 | 0.0000 −0.0141 −0.0141 | 1.58 | 7.935 | 13 |

## The run that the report quotes

```
DAV:   7    -0.284762368333E+03   -0.50595E-04   -0.25356E-04 12124   0.151E-01    0.307E-01
DAV:   8    -0.284762402413E+03   -0.34081E-04   -0.25995E-04 11364   0.131E-01    0.179E-01
DAV:   9    -0.284762399842E+03    0.25718E-05   -0.14604E-04 11484   0.113E-01    0.107E-01
DAV:  10    -0.284762398201E+03    0.16409E-05   -0.59515E-05 11156   0.650E-02    0.612E-02
DAV:  11    -0.284762396003E+03    0.21977E-05   -0.24718E-05 13492   0.451E-02    0.223E-02
DAV:  12    -0.284762396094E+03   -0.91430E-07   -0.81115E-06 10308   0.241E-02    0.936E-03
DAV:  13    -0.284762395694E+03    0.40093E-06   -0.11533E-06  5356   0.103E-02
   1 F= -.28476240E+03 E0= -.28474187E+03  d E =-.410434E-01
```

```
  FREE ENERGIE OF THE ION-ELECTRON SYSTEM (eV)
  ---------------------------------------------------
  free  energy   TOTEN  =      -284.76239569 eV

  energy  without entropy=     -284.72135233  energy(sigma->0) =     -284.74187401
 POSITION                                       TOTAL-FORCE (eV/Angst)
 -----------------------------------------------------------------------------------
      0.00000      0.01414      0.01414        -0.000000     -0.112228     -0.112228
      0.00000      1.78035      1.78035        -0.000000      0.031153      0.031153
      0.00000      3.56071      3.56071        -0.000000      0.027953      0.027953
      1.78035      0.00000      1.78035         0.016098     -0.001372      0.014127
      1.78035      1.78035      3.56071         0.000089      0.001539      0.001386
      1.78035      3.56071      5.34106        -0.015254      0.013505     -0.001137
      3.56071      0.00000      3.56071         0.015254     -0.001137      0.013505
      3.56071      1.78035      5.34106        -0.016098      0.014127     -0.001372
      3.56071      3.56071      7.12141        -0.000089      0.001386      0.001539
      1.78035      1.78035      0.00000         0.016098      0.014127     -0.001372
      1.78035      3.56071      1.78035         0.000089      0.001386      0.001539
      1.78035      5.34106      3.56071        -0.015254     -0.001137      0.013505
      3.56071      1.78035      1.78035         0.000863      0.000622      0.000622
      3.56071      3.56071      3.56071        -0.000990      0.000443      0.000443
      3.56071      5.34106      5.34106        -0.000137     -0.000726     -0.000726
      5.34106      1.78035      3.56071        -0.000000     -0.001916     -0.001784
      5.34106      3.56071      5.34106        -0.000000      0.000622     -0.000747
      5.34106      5.34106      7.12141        -0.000000     -0.000713      0.000886
      3.56071      3.56071      0.00000         0.015254      0.013505     -0.001137
      3.56071      5.34106      1.78035        -0.016098     -0.001372      0.014127
      3.56071      7.12141      3.56071        -0.000089      0.001539      0.001386
      5.34106      3.56071      1.78035        -0.000000     -0.001784     -0.001916
      5.34106      5.34106      3.56071        -0.000000     -0.000747      0.000622
      5.34106      7.12141      5.34106        -0.000000      0.000886     -0.000713
      7.12141      3.56071      3.56071         0.000990      0.000443      0.000443
      7.12141      5.34106      5.34106         0.000137     -0.000726     -0.000726
      7.12141      7.12141      7.12141        -0.000863      0.000622      0.000622
 -----------------------------------------------------------------------------------
    total drift:                                0.000002     -0.000873     -0.000873
```

## Frequencies at the wave vectors that the supercell holds, in THz

(0.000, 0.000, −0.333): 3.16 3.16 7.04

(0.000, 0.333, −0.333): 4.60 6.66 6.73

(−0.333, 0.000, −0.333): 4.79 4.79 6.98
